# A shear to the peak of the stress for S4: Y2V4Cu3O16

Its self-consistent runs, the preliminary ones and those for corrections included. Energies and band edges depend on the cutoff and k-points, and different programs and functionals share no zero. A gap that is reported also takes in k-points off these meshes
| Program | Functional | Cutoff (eV) | Cell | Å³/atom | k-points | Energy (eV) | Band edges on its mesh (eV) | Pressure (GPa) | Largest force (eV/Å) |
| --- | --- | --- | --- | --- | --- | --- | --- | --- | --- |
| Our DFT code | r2scan+rvv10 (spin) | 500 | Y2Cu3V4O16 | 11.597 | 22 | −48384.67876 | 8.2717 9.1776 | −0.190 | 0.1432 |
| Our DFT code | r2scan+rvv10 (spin) | 500 | Y2Cu3V4O16 | 11.581 | 42 | −48384.68369 | 8.3161 9.2142 | −0.000 | 0.0082 |
| Our DFT code | r2scan+rvv10 (spin) | 500 | Y2Cu3V4O16 | 11.581 | 100 | −48384.68368 | 8.3162 9.2134 | −0.000 | 0.0082 |
| Our DFT code | r2scan+rvv10 (spin) | 500 | Y2Cu3V4O16 | 11.581 | 82 | −48384.68370 | 8.3177 9.2134 | −0.000 | 0.0082 |
| Our DFT code | r2scan+rvv10 (spin) | 500 | Y2Cu3V4O16 | 11.581 | 64 | −48384.67666 | 8.3254 9.2079 | −0.004 | 0.0008 |
| Our DFT code | r2scan+rvv10 (spin) | 500 | Y2Cu3V4O16 | 11.696 | 64 | −48384.65871 | 8.1685 9.0310 | −1.195 | 0.0005 |
| Our DFT code | r2scan+rvv10 (spin) | 500 | Y2Cu3V4O16 | 11.696 | 64 | −48384.66085 | 8.1563 9.0464 | −1.258 | 0.0007 |
| Our DFT code | r2scan+rvv10 (spin) | 500 | Y2Cu3V4O16 | 11.696 | 64 | −48384.65465 | 8.1423 9.0423 | −1.438 | 0.0009 |
| Our DFT code | r2scan+rvv10 (spin) | 500 | Y2Cu3V4O16 | 11.581 | 64 | −48384.67187 | 8.3149 9.2067 | −0.005 | 0.0010 |
| Our DFT code | r2scan+rvv10 (spin) | 500 | Y2Cu3V4O16 | 11.581 | 64 | −48384.67046 | 8.3237 9.2019 | −0.061 | 0.0012 |
| Our DFT code | r2scan+rvv10 (spin) | 500 | Y2Cu3V4O16 | 11.580 | 64 | −48384.67687 | 8.3257 9.2101 | 0.001 | 0.0011 |
| Our DFT code | r2scan+rvv10 (spin) | 500 | Y2Cu3V4O16 | 11.579 | 64 | −48384.57748 | 8.3490 9.1809 | −0.028 | 0.0018 |
| Our DFT code | r2scan+rvv10 (spin) | 500 | Y2Cu3V4O16 | 11.577 | 64 | −48384.57754 | 8.3527 9.1846 | −0.000 | 0.0025 |
| Our DFT code | r2scan+rvv10 (spin) | 500 | Y2Cu3V4O16 | 11.573 | 64 | −48384.27586 | 8.3697 9.1214 | −0.002 | 0.0021 |
| Our DFT code | r2scan+rvv10 (spin) | 500 | Y2Cu3V4O16 | 11.575 | 64 | −48384.27715 | 8.3691 9.1189 | 0.008 | 0.0017 |
| Our DFT code | r2scan+rvv10 (spin) | 500 | Y2Cu3V4O16 | 11.573 | 64 | −48383.85773 | 8.3266 9.1189 | 0.452 | 0.0048 |
| Our DFT code | r2scan+rvv10 (spin) | 500 | Y2Cu3V4O16 | 11.628 | 64 | −48383.87339 | 8.2505 9.0588 | 0.087 | 0.0083 |
| Our DFT code | r2scan+rvv10 (spin) | 500 | Y2Cu3V4O16 | 11.638 | 64 | −48383.87442 | 8.2385 9.0445 | −0.001 | 0.0071 |
| Our DFT code | r2scan+rvv10 (spin) | 500 | Y2Cu3V4O16 | 11.576 | 64 | −48384.44952 | 8.3644 9.1547 | −0.008 | 0.0011 |
| Our DFT code | r2scan+rvv10 (spin) | 500 | Y2Cu3V4O16 | 11.607 | 64 | −48384.07454 | 8.3177 9.0486 | −0.081 | 0.0088 |
| Our DFT code | r2scan+rvv10 (spin) | 500 | Y2Cu3V4O16 | 11.597 | 64 | −48384.07440 | 8.3308 9.0615 | 0.012 | 0.0064 |
| Our DFT code | r2scan+rvv10 (spin) | 500 | Y2Cu3V4O16 | 11.586 | 64 | −48384.17823 | 8.3528 9.0861 | −0.038 | 0.0059 |
| Our DFT code | r2scan+rvv10 (spin) | 500 | Y2Cu3V4O16 | 11.582 | 64 | −48384.17794 | 8.3571 9.0931 | 0.012 | 0.0105 |
| Our DFT code | r2scan+rvv10 (spin) | 500 | Y2Cu3V4O16 | 11.618 | 64 | −48383.97160 | 8.2894 9.0416 | −0.003 | 0.0046 |

Further known sources of error: the choice of spin order or orbital filling.
